# Molecular dynamics: survival, melting and thermal motion: Fe5Pd4O2F14, polymorph S7

The nominal charges in Fe5Pd4O2F14 are Fe +2, Pd +2, O -2 and F -1.

Heating polymorph S7 at 20 K/ps and zero pressure in the learned potential (450 atoms, classical nuclei, and no surface, so a crystal superheats); ± is the standard error over runs, or half the step between readings if larger
run   mean order stays under 0.25 (K)  all atoms flow (K)  run ended (K)
1     1640                             1680                1840, flowing
2     1640                             1680                1840, flowing
3     1680                             1680                1840, flowing
mean  1653 ± 20                        1680 ± 20

The melt less the crystal, both at 1160 K; ± is from five blocks of 8 ps in all, doubled for their correlation, and leaves out slower swings of the melt, which may not have settled in so short a run
enthalpy, the heat of melting (meV/atom)  111 ± 11
change of volume (Å³/atom)                -0.30 ± 0.20

A slab of the crystal beside its melt, which began as a third of the box, 40 ps at each temperature after 4 ps of settling; the rise is between the run's first and last 6 ps, so it misses what melted sooner and can be small where the slab has gone; ± is from the enthalpy's scatter, allowing for its correlation; only growth shows that a run is below the melting point, since a slab can stand this long above it
T (K)  enthalpy's rise (% of the heat of melting)  slab's atoms still in place, steadiest element (%)  melt on the lattice (%)
940    -14 ± 3                                     100                                                 6 to 7
1060   -12 ± 3                                     94                                                  7 to 8
1180   -4 ± 5                                      76                                                  7 to 4
1290   35 ± 4                                      27                                                  7 to 4
1410   32 ± 7                                      3                                                   6 to 2
1530   15 ± 6                                      3                                                   5 to 3

Fixed temperatures, 50 ps each; ± is from five blocks; the enthalpy is from the crystal at rest; order is 1 at rest, and falls to 0 in a liquid but also where whole layers slide or groups turn; moves are over the last 40 ps, after settling; relaxed is the last frame at 0 K against the start
T set (K)  found (K)  enthalpy (meV/atom)  V (Å³/atom)     mean order  elements' order  atoms beyond 2 Å, 6 Å (%)  relaxed (meV/atom)
300        305        80.2 ± 0.5           14.492 ± 0.015  0.98        0.98 to 0.99     0, 0                       0.0
525        523        138.7 ± 0.9          14.648 ± 0.033  0.85        0.79 to 0.94     0, 0                       -0.1
750        745        199.3 ± 0.9          14.845 ± 0.030  0.88        0.84 to 0.95     0, 0                       -0.2
950        945        254.6 ± 1.9          14.905 ± 0.012  0.85        0.79 to 0.94     0, 0                       -0.2
1175       1174       321.1 ± 2.9          14.984 ± 0.020  0.79        0.72 to 0.92     0, 0                       -0.2

Straight lines through the runs set at 300, 525, 750, 950 and 1175 K, against the temperatures found
volume expansion (10⁻⁶/K)  39 ± 5
heat capacity (k/atom)     3.21 ± 0.03

Motion with no defects put in: the thermal factor B at 300 K, which is 8π² times an atom's variance along one direction, among those that kept to one site; and the moves from start to end of 40 ps at 1175 K; D is an upper limit where under two atoms went 6 Å
element  B (Å²)       atoms in B  atoms beyond 2 Å  beyond 6 Å  D (cm²/s)
O        0.63 ± 0.02  36          0 of 36           0           not resolved
F        1.37 ± 0.05  252         0 of 252          0           not resolved
Fe       0.49 ± 0.02  90          0 of 90           0           not resolved
Pd       0.56 ± 0.02  72          0 of 72           0           not resolved

Configurations for which the potential warned that its answers are less reliable, which the errors here leave out
in                              share (%)
the heating                     74
the runs beside the melt        71
the runs at fixed temperatures  93

Wall time and hardware
Molecular dynamics (heating, beside the melt, fixed temperatures) in the learned potential, 450 to 1350 atoms, 413868 configurations: 1910 s on one NVIDIA H100 shared with up to 1 other run
